# The study of a defect in HSE06 for F2-1: Ge2Bi3Sb3F32

Its self-consistent runs, the preliminary ones and those for corrections included. Energies and band edges depend on the cutoff and k-points, and different programs and functionals share no zero. A gap that is reported also takes in k-points off these meshes
| Program | Functional | Cutoff (eV) | Cell | Å³/atom | k-points | Energy (eV) | Band edges on its mesh (eV) | Pressure (GPa) | Largest force (eV/Å) |
| --- | --- | --- | --- | --- | --- | --- | --- | --- | --- |
| Our DFT code | r2scan+rvv10 | 500 | Bi3Ge2Sb3F32 | 14.734 | 14 | −91227.74841 | 1.0294 6.3446 | −0.536 | 0.1988 |
| Our DFT code | r2scan+rvv10 | 500 | Bi3Ge2Sb3F32 | 14.442 | 14 | −91227.77769 | 1.2730 6.6147 | −0.001 | 0.0018 |
| Our DFT code | r2scan+rvv10 | 500 | Bi3Ge2Sb3F32 | 14.442 | 42 | −91227.77773 | 1.2775 6.5742 | −0.000 | 0.0018 |
| Our DFT code | r2scan (the frozen core as stored) | 500 | Bi3Ge2Sb3F32 | 14.442 | 14 | −91257.17536 | 1.2756 6.6388 | 0.909 | 0.0321 |
| Our DFT code | r2scan (the frozen core as stored) | 500 | Bi3Ge2Sb3F32 | 14.442 | 42 | −91257.17540 | 1.2800 6.6002 | 0.909 | 0.0321 |
| Our DFT code | r2scan (the frozen core as stored) | 500 | Bi3Ge2Sb3F32 | 14.442 | 42 | −91257.17540 | 1.2800 6.6002 |  |  |
| Our DFT code | hse06 (the frozen core as stored) | 500 | Bi3Ge2Sb3F32 | 14.442 | 7 | −91123.30458 | 0.5539 6.8963 |  |  |
| Our DFT code | r2scan (the frozen core as stored) | 500 | Bi3Ge2Sb3F32 | 14.442 | 19 | −91257.17546 | 1.2756 6.6222 | 0.909 | 0.0321 |
| VASP | r2scan | 420 | Bi3Ge2Sb3F32 | 14.442 | 19 | −481.35812 |  | −4.458 | 0.6941 |
| VASP | r2scan+rvv10 | 420 | Bi3Ge2Sb3F32 | 14.442 | 19 | −471.58576 |  | −5.257 | 0.7309 |
| Our DFT code | r2scan | 500 | Bi3Ge2Sb3F32 | 14.442 | 14 | −91257.19602 | 1.2759 6.6400 | 0.910 | 0.0259 |
| Our DFT code | r2scan | 500 | Bi3Ge2Sb3F32 | 14.442 | 42 | −91257.19606 | 1.2804 6.6015 | 0.910 | 0.0259 |
| Our DFT code | r2scan | 500 | Bi3Ge2Sb3F32 | 14.442 | 14 | −91257.19602 | 1.2759 6.6400 |  |  |

Its other runs
| Program | Run | Functional | Cutoff or basis | Atoms | k-mesh | Charge | Energy (eV) | Levels round the gap (eV) |
| --- | --- | --- | --- | --- | --- | --- | --- | --- |
| VASP | supercell | pbesol | 300 eV | 120 | one point |  | −574.92841 | −1.062 −1.052 3.142 3.264 |
| VASP | supercell | pbesol | 300 eV | 120 | one point | +1 | −575.22876 | −0.904 −0.895 2.942 3.169 |
| VASP | supercell | pbesol | 300 eV | 120 | one point | +1 | −575.51390 | −0.952 −0.914 3.050 3.289 |
| VASP | supercell | pbesol | 300 eV | 120 | one point | -1 | −571.36309 | −0.494 1.141 3.230 3.359 |
| VASP | supercell | pbesol | 300 eV | 120 | one point | -1 | −571.36896 | −0.398 1.200 3.225 3.356 |
| VASP | supercell | pbesol | 300 eV | 120 | one point | -1 | −571.45668 | −0.359 0.544 3.224 3.359 |
| VASP | supercell | pbesol | 300 eV | 120 | one point | -1 | −571.49594 | −0.414 0.495 3.221 3.350 |
| VASP | supercell | pbesol | 300 eV | 120 | one point | -1 | −571.31567 | −0.598 1.192 3.248 3.373 |
| VASP | supercell | pbesol | 300 eV | 120 | one point | +1 | −575.51893 | −0.964 −0.923 3.079 3.291 |
| VASP | supercell | pbesol | 300 eV | 120 | one point |  | −573.03444 | −0.917 1.831 3.263 3.387; −0.931 −0.907 2.281 3.267 |
| VASP | supercell | pbesol | 300 eV | 120 | one point |  | −573.03495 | −0.917 1.773 3.267 3.390; −0.932 −0.904 2.240 3.271 |
| VASP | supercell | pbesol | 300 eV | 120 | one point |  | −573.03335 | −0.916 1.813 3.269 3.392; −0.929 −0.908 2.263 3.274 |
| VASP | supercell | r2scan+rvv10 | 420 eV | 120 | one point |  | −1414.74560 | −1.787 −1.778 3.427 3.560 |
| VASP | supercell | r2scan+rvv10 | 420 eV | 120 | one point | +1 | −1427.20576 | −1.685 −1.639 3.374 3.591 |
| VASP | supercell | r2scan+rvv10 | 420 eV | 120 | one point | -1 | −1423.38935 | −1.073 −0.040 3.513 3.656 |
| VASP | supercell | r2scan+rvv10 | 420 eV | 120 | one point |  | −1424.72733 | −1.630 1.404 3.558 3.694; −1.657 −1.615 2.319 3.564 |
| VASP | supercell | pbesol | 300 eV | 120 | one point |  | −574.92095 | −1.055 −1.043 3.143 3.264 |
| VASP | supercell | hse06 | 420 eV | 120 | one point | +1 | −721.93567 | −2.513 −2.439 3.691 3.907 |
| VASP | supercell | hse06 | 420 eV | 120 | one point |  | −721.57996 | −2.577 −2.568 3.734 3.863 |
| VASP | supercell | hse06 | 420 eV | 120 | one point |  | −719.31503 | −2.397 0.840 3.867 4.001; −2.410 −2.373 2.635 3.876 |
| VASP | supercell | hse06 | 420 eV | 120 | one point | -1 | −717.93648 | −2.195 −0.652 3.822 3.972 |

Further known sources of error: forms, sites, paths or phases that the search missed.
